# A search for the first reaction for F1-1: KRbV3AgO9

Its self-consistent runs, the preliminary ones and those for corrections included. Energies and band edges depend on the cutoff and k-points, and different programs and functionals share no zero
| Program | Functional | Cutoff (eV) | Cell | Å³/atom | k-points | Energy (eV) | Pressure (GPa) | Largest force (eV/Å) |
| --- | --- | --- | --- | --- | --- | --- | --- | --- |
| VASP | r2scan+rvv10 (spin) | 500 | Rb4V4O12 | 17.173 | 8 | −247.30360 |  | 0.6226 |
| VASP | r2scan+rvv10 | 600 | Rb4V4O12 | 16.701 | 5 | −247.43770 | −0.048 | 0.0117 |
| VASP | r2scan+rvv10 | 600 | Rb4V4O12 | 16.701 | 22 | −247.43784 | −0.063 | 0.0124 |
| VASP | r2scan+rvv10 (spin) | 500 | K2V4Ag2O12 | 14.978 | 9 | −230.82541 |  | 0.5383 |
| VASP | r2scan+rvv10 | 600 | K2V4Ag2O12 | 14.632 | 6 | −231.00874 | −0.023 | 0.0304 |
| VASP | r2scan+rvv10 | 600 | K2V4Ag2O12 | 14.632 | 24 | −231.00837 | −0.032 | 0.0303 |
| VASP | r2scan+rvv10 (spin) | 500 | V2Ag6O8 | 14.434 | 9 | −210.65003 |  | 0.3415 |
| VASP | r2scan+rvv10 | 600 | V2Ag6O8 | 14.088 | 6 | −210.84036 | 0.165 | 0.0288 |
| VASP | r2scan+rvv10 | 600 | V2Ag6O8 | 14.088 | 34 | −210.84067 | 0.189 | 0.0289 |
| VASP | r2scan+rvv10 (spin) | 500 | K4V4O12 | 15.663 | 8 | −216.45927 |  | 0.6091 |
| VASP | r2scan+rvv10 | 600 | K4V4O12 | 15.178 | 6 | −216.59901 | −0.028 | 0.0071 |
| VASP | r2scan+rvv10 | 600 | K4V4O12 | 15.178 | 22 | −216.59818 | −0.029 | 0.0053 |
| VASP | r2scan+rvv10 (spin) | 500 | Rb3V5O14 | 15.825 | 8 | −264.05617 |  | 0.8256 |
| VASP | r2scan+rvv10 | 600 | Rb3V5O14 | 15.190 | 4 | −264.22837 | −0.031 | 0.0129 |
| VASP | r2scan+rvv10 | 600 | Rb3V5O14 | 15.190 | 16 | −264.22981 | −0.004 | 0.0149 |
| VASP | r2scan+rvv10 | 600 | O1H2 | 650.000 | 1 | −15.06425 | −0.002 | 0.0013 |
| VASP | r2scan+rvv10 | 600 | O1H2 | 650.000 | 1 | −15.06426 | −0.002 | 0.0012 |
| VASP | r2scan+rvv10 (spin) | 500 | H24O12 | 7.553 | 6 | −189.25167 |  | 0.1471 |
| VASP | r2scan+rvv10 | 600 | H24O12 | 7.623 | 6 | −189.36404 | 0.038 | 0.0119 |
| VASP | r2scan+rvv10 | 600 | H24O12 | 7.623 | 16 | −189.36397 | −0.232 | 0.0119 |
| VASP | r2scan+rvv10 (spin) | 500 | H24O12 | 7.799 | 6 | −189.14530 |  | 0.1302 |
| VASP | r2scan+rvv10 | 600 | H24O12 | 7.701 | 6 | −189.29031 | 0.011 | 0.0062 |
| VASP | r2scan+rvv10 | 600 | H24O12 | 7.701 | 18 | −189.29003 | −0.193 | 0.0065 |
| VASP | r2scan+rvv10 (spin) | 500 | H8O4 | 6.227 | 12 | −63.04217 |  | 0.1829 |
| VASP | r2scan+rvv10 | 600 | H8O4 | 6.065 | 12 | −63.09342 | 0.128 | 0.0228 |
| VASP | r2scan+rvv10 | 600 | H8O4 | 6.065 | 40 | −63.09322 | −0.156 | 0.0229 |
| VASP | r2scan+rvv10 (spin) | 500 | K4H36O20 | 9.516 | 6 | −341.14071 |  | 0.2480 |
| VASP | r2scan+rvv10 | 600 | K4H36O20 | 8.721 | 5 | −341.57195 | −0.006 | 0.0092 |
| VASP | r2scan+rvv10 | 600 | K4H36O20 | 8.721 | 20 | −341.57396 | −0.171 | 0.0108 |
| VASP | r2scan+rvv10 (spin) | 500 | V4Ag4O12 | 12.446 | 9 | −245.12020 |  | 0.6026 |
| VASP | r2scan+rvv10 | 600 | V4Ag4O12 | 12.220 | 6 | −245.32573 | −0.014 | 0.0069 |
| VASP | r2scan+rvv10 | 600 | V4Ag4O12 | 12.220 | 33 | −245.32228 | −0.008 | 0.0103 |
| VASP | r2scan+rvv10 (spin) | 500 | K3V5O14 | 14.844 | 8 | −240.78614 |  | 0.8259 |
| VASP | r2scan+rvv10 | 600 | K3V5O14 | 14.301 | 6 | −240.95703 | −0.049 | 0.0113 |
| VASP | r2scan+rvv10 | 600 | K3V5O14 | 14.301 | 16 | −240.95821 | −0.033 | 0.0113 |
